# A search for the easiest hydrolysis for S1: Rb3Sb5Br28

Its self-consistent runs, the preliminary ones and those for corrections included. Energies and band edges depend on the cutoff and k-points, and different programs and functionals share no zero
| Program | Functional | Cutoff (eV) | Cell | Å³/atom | k-points | Energy (eV) | Pressure (GPa) | Largest force (eV/Å) |
| --- | --- | --- | --- | --- | --- | --- | --- | --- |
| VASP | r2scan+rvv10 (spin) | 500 | Sb4Br12 | 37.104 | 6 | −268.57984 |  | 0.0570 |
| VASP | r2scan+rvv10 | 600 | Sb4Br12 | 33.514 | 5 | −268.77924 | −0.033 | 0.0078 |
| VASP | r2scan+rvv10 | 600 | Sb4Br12 | 33.514 | 16 | −268.77984 | −0.038 | 0.0071 |
| VASP | r2scan+rvv10 (spin) | 500 | Rb2Sb2Br12 | 34.210 | 6 | −253.59374 |  | 0.0715 |
| VASP | r2scan+rvv10 | 600 | Rb2Sb2Br12 | 32.307 | 4 | −253.67379 | 0.034 | 0.0053 |
| VASP | r2scan+rvv10 | 600 | Rb2Sb2Br12 | 32.307 | 18 | −253.68259 | 0.050 | 0.0086 |
| VASP | r2scan+rvv10 | 600 | O1H2 | 650.000 | 1 | −15.06425 | −0.002 | 0.0013 |
| VASP | r2scan+rvv10 | 600 | O1H2 | 650.000 | 1 | −15.06426 | −0.002 | 0.0012 |
| VASP | r2scan+rvv10 | 600 | H1Br1 | 975.000 | 1 | −16.70240 | −0.000 | 0.0005 |
| VASP | r2scan+rvv10 (spin) | 500 | Rb2Sb2H8O10 | 11.768 | 14 | −198.77006 |  | 0.1952 |
| VASP | r2scan+rvv10 | 600 | Rb2Sb2H8O10 | 11.113 | 7 | −198.89026 | 0.003 | 0.0244 |
| VASP | r2scan+rvv10 | 600 | Rb2Sb2H8O10 | 11.113 | 51 | −198.89171 | −0.076 | 0.0241 |
| VASP | r2scan+rvv10 (spin) | 500 | Sb4Br12 | 35.972 | 6 | −268.74832 |  | 0.0615 |
| VASP | r2scan+rvv10 | 600 | Sb4Br12 | 32.899 | 4 | −268.88543 | 0.005 | 0.0050 |
| VASP | r2scan+rvv10 | 600 | Sb4Br12 | 32.899 | 17 | −268.87708 | 0.015 | 0.0099 |
